# A shear to the peak of the stress for S3: TlPd2Cl5

Its self-consistent runs. A gap that is reported also takes in k-points off these meshes
| Program | Functional | Cutoff (eV) | Cell | Å³/atom | k-points | Energy (eV) | Band edges on its mesh (eV) | Pressure (GPa) | Largest force (eV/Å) |
| --- | --- | --- | --- | --- | --- | --- | --- | --- | --- |
| Our DFT code | r2scan+rvv10 | 500 | Tl2Pd4Cl10 | 23.811 | 26 | −61688.45590 | 5.4241 6.5228 | −0.029 | 0.0010 |
| Our DFT code | r2scan+rvv10 | 500 | Tl2Pd4Cl10 | 24.049 | 26 | −61688.44888 | 5.2903 6.3884 | −0.272 | 0.0011 |
| Our DFT code | r2scan+rvv10 | 500 | Tl2Pd4Cl10 | 24.049 | 26 | −61688.45012 | 5.2993 6.4004 | −0.298 | 0.0006 |
| Our DFT code | r2scan+rvv10 | 500 | Tl2Pd4Cl10 | 24.049 | 26 | −61688.45165 | 5.3015 6.4075 | −0.230 | 0.0009 |
| Our DFT code | r2scan+rvv10 | 500 | Tl2Pd4Cl10 | 23.811 | 26 | −61688.45293 | 5.4236 6.5298 | −0.004 | 0.0011 |
| Our DFT code | r2scan+rvv10 | 500 | Tl2Pd4Cl10 | 23.811 | 26 | −61688.45479 | 5.4224 6.5234 | −0.023 | 0.0012 |
| Our DFT code | r2scan+rvv10 | 500 | Tl2Pd4Cl10 | 23.770 | 26 | −61688.45644 | 5.4492 6.5444 | 0.004 | 0.0009 |
| Our DFT code | r2scan+rvv10 | 500 | Tl2Pd4Cl10 | 23.775 | 26 | −61688.45643 | 5.4463 6.5419 | −0.001 | 0.0019 |
| Our DFT code | r2scan+rvv10 | 500 | Tl2Pd4Cl10 | 23.669 | 26 | −61688.43978 | 5.4961 6.6002 | 0.094 | 0.0008 |
| Our DFT code | r2scan+rvv10 | 500 | Tl2Pd4Cl10 | 23.764 | 26 | −61688.44246 | 5.4282 6.5497 | 0.022 | 0.0022 |
| Our DFT code | r2scan+rvv10 | 500 | Tl2Pd4Cl10 | 23.781 | 26 | −61688.44290 | 5.4231 6.5447 | 0.003 | 0.0010 |
| Our DFT code | r2scan+rvv10 | 500 | Tl2Pd4Cl10 | 23.784 | 26 | −61688.44291 | 5.4217 6.5427 | 0.000 | 0.0018 |
| Our DFT code | r2scan+rvv10 | 500 | Tl2Pd4Cl10 | 23.794 | 26 | −61688.40444 | 5.4160 6.5534 | 0.070 | 0.0011 |
| Our DFT code | r2scan+rvv10 | 500 | Tl2Pd4Cl10 | 23.866 | 26 | −61688.40495 | 5.3764 6.5158 | 0.005 | 0.0008 |
| Our DFT code | r2scan+rvv10 | 500 | Tl2Pd4Cl10 | 23.871 | 26 | −61688.40497 | 5.3726 6.5128 | 0.000 | 0.0016 |
| Our DFT code | r2scan+rvv10 | 500 | Tl2Pd4Cl10 | 23.958 | 26 | −61688.35718 | 5.3435 6.4938 | 0.072 | 0.0020 |
| Our DFT code | r2scan+rvv10 | 500 | Tl2Pd4Cl10 | 24.042 | 26 | −61688.35824 | 5.2938 6.4483 | 0.005 | 0.0019 |
| Our DFT code | r2scan+rvv10 | 500 | Tl2Pd4Cl10 | 24.045 | 26 | −61688.35825 | 5.2927 6.4473 | −0.002 | 0.0006 |
| Our DFT code | r2scan+rvv10 | 500 | Tl2Pd4Cl10 | 24.219 | 26 | −61688.31516 | 5.2201 6.3896 | 0.020 | 0.0010 |
| Our DFT code | r2scan+rvv10 | 500 | Tl2Pd4Cl10 | 24.253 | 26 | −61688.31637 | 5.1952 6.3699 | 0.004 | 0.0009 |
| Our DFT code | r2scan+rvv10 | 500 | Tl2Pd4Cl10 | 24.258 | 26 | −61688.31635 | 5.1930 6.3674 | 0.003 | 0.0008 |
| Our DFT code | r2scan+rvv10 | 500 | Tl2Pd4Cl10 | 24.262 | 26 | −61688.31635 | 5.1911 6.3653 | −0.004 | 0.0024 |
| Our DFT code | r2scan+rvv10 | 500 | Tl2Pd4Cl10 | 24.260 | 26 | −61688.31635 | 5.1921 6.3663 | −0.002 | 0.0013 |
| Our DFT code | r2scan+rvv10 | 500 | Tl2Pd4Cl10 | 24.153 | 26 | −61688.33617 | 5.2425 6.4060 | −0.002 | 0.0016 |
| Our DFT code | r2scan+rvv10 | 500 | Tl2Pd4Cl10 | 24.149 | 26 | −61688.33612 | 5.2453 6.4081 | 0.000 | 0.0006 |
| Our DFT code | r2scan+rvv10 | 500 | Tl2Pd4Cl10 | 24.097 | 26 | −61688.34696 | 5.2688 6.4274 | −0.002 | 0.0005 |
